# Adsorption by DFT for F1-1: Zn4Cu5Si2

Its self-consistent runs, the preliminary ones and those for corrections included. Energies and band edges depend on the cutoff and k-points, and different programs and functionals share no zero. A gap that is reported also takes in k-points off these meshes
| Program | Functional | Cutoff (eV) | Cell | Å³/atom | k-points | Energy (eV) | Band edges on its mesh (eV) | Pressure (GPa) | Largest force (eV/Å) |
| --- | --- | --- | --- | --- | --- | --- | --- | --- | --- |
| Our DFT code | r2scan+rvv10 | 500 | Cu10Zn8Si4 | 12.663 | 14 | −95454.01461 |  | −0.129 | 0.0402 |
| Our DFT code | r2scan+rvv10 | 500 | Cu10Zn8Si4 | 12.665 | 48 | −95454.11230 |  | −0.000 | 0.0021 |
| Our DFT code | r2scan+rvv10 | 500 | Cu10Zn8Si4 | 12.665 | 99 | −95454.10231 |  | 0.001 | 0.0141 |
| Our DFT code | r2scan+rvv10 | 500 | Zn16Si8Cu20 | 30.441 | 12 | −190898.28714 |  | −1.670 | 0.0092 |
| Our DFT code | r2scan+rvv10 | 500 | Zn16Si8Cu20C1O2H1 | 27.904 | 6 | −192301.74536 |  | −1.588 | 0.3969 |
| Our DFT code | r2scan+rvv10 | 500 | Zn16Si8Cu20C1O2H1 | 27.904 | 8 | −192301.71502 |  | −1.533 | 0.4047 |
| Our DFT code | r2scan+rvv10 | 500 | Zn16Si8Cu20C1O2H1 | 27.904 | 18 | −192301.68245 |  | −1.547 | 0.4049 |
| Our DFT code | r2scan+rvv10 | 500 | Zn16Si8Cu20 | 30.441 | 15 | −190898.28772 |  | −1.677 | 0.0324 |
| Our DFT code | r2scan+rvv10 | 500 | Zn16Si8Cu20O2C1H1 | 27.904 | 6 | −192302.40258 |  | −1.556 | 0.4692 |
| Our DFT code | r2scan+rvv10 | 500 | Zn16Si8Cu20O2C1H1 | 27.904 | 6 | −192302.01172 |  | −1.541 | 0.4087 |
| Our DFT code | r2scan+rvv10 | 500 | Zn16Si8Cu20O2C1H1 | 27.904 | 8 | −192302.42769 |  | −1.483 | 0.4143 |
| Our DFT code | r2scan+rvv10 | 500 | Zn16Si8Cu20O2C1H1 | 27.904 | 8 | −192301.93107 |  | −1.567 | 0.3184 |
| Our DFT code | r2scan+rvv10 | 500 | Zn16Si8Cu20O2C1H1 | 27.904 | 18 | −192302.39916 |  | −1.492 | 0.4272 |
| Our DFT code | r2scan+rvv10 | 500 | Zn16Si8Cu20 | 30.441 | 8 | −190898.27641 |  | −1.647 | 0.0807 |
| Our DFT code | r2scan+rvv10 | 500 | Zn16Si8Cu20 | 30.441 | 6 | −190898.27251 |  | −1.648 | 0.0894 |
| Our DFT code | r2scan+rvv10 | 500 | O1C1 | 975.000 | 1 | −817.71846 | −9.3263 −1.5222 | 0.000 | 0.0030 |
| Our DFT code | r2scan+rvv10 | 500 | O1H2 | 650.000 | 1 | −599.93122 | −7.5152 −0.2824 | −0.000 | 0.0027 |
| Our DFT code | r2scan+rvv10 | 500 | H2 | 975.000 | 1 | −31.80139 | −10.7587 0.1264 | 0.000 | 0.0089 |

Further known sources of error: the slab's atoms that were held still.
